# The defects' optical transitions: HfMo3F22, polymorph S2

The nominal charges in HfMo3F22 are Hf +4, Mo +6 and F -1.

Light moves an electron faster than the atoms can follow. So a defect absorbs at its level's distance from a band plus the energy by which its new charge then relaxes, and emits at that distance less the relaxation of its old one. Each of those relaxation energies needs one charge calculated with the atoms where the other charge had left them.

The supercell of 104 atoms, the settings of VASP's r²SCAN+rVV10, the formation energy and the crystal's chemical potentials are those of the native point defects. There the perfect cell's energy was −1041.2238 eV, and HSE06's band edges gave E_v = −4.252 eV and a gap of 5.37 eV.

In such a cell the atoms screen the old charge q′, and only the electrons screen the new one, q. A unit charge's images cost 0.7631 eV with the electronic permittivity (as DFT gave it for the dielectric response, with principal values of 2.31, 2.41 and 2.41) and 0.3981 eV with the static one, so the relaxed atoms hold a charge p = −q′(1 − 0.3981/0.7631). After Gake, Kumagai, Freysoldt and Oba, the correction is then the old charge's own, less 0.7631(q′ + p)², plus 0.7631(q + p)², less (q + p)C + (q − q′)C′. C is the constant by which the sudden change of potential at the far atoms differs from a point charge's, and C′ is the old charge's such constant, from its table. That point charge is put on the atom with the largest share of the orbital, if that is over a quarter, and otherwise on the defect. A transition's error bar has those two constants' scatter and the two states' change with k. Levels in the gap were taken with common defects first. The list needn't be complete, and some of its defects may be rare.

## The Mo-on-Hf antisite (+2/+1)

Among the native defects, the two relaxed states gave these values.

| State | E_defect − E_perfect (eV) | Far atoms' constant (V) | E_corr (eV) | E_f against the pure elements, at E_F = 0 (eV) |
|---|---|---|---|---|
| Mo-on-Hf antisite at +2 | 26.395 | 0.206 | 1.181 | −0.02 |
| Mo-on-Hf antisite at +1 | 26.062 | 0.110 | 0.288 | 3.01 |

At charge +2, with the atoms of charge +1, VASP ended with these iterations and levels, in eV.

```
       N       E                     dE             d eps       ncg     rms          rms(c)
...
DAV:  18    -0.101389779250E+04    0.18418E-01   -0.51741E-02   880   0.659E-01    0.857E-01
DAV:  19    -0.101389688854E+04    0.90396E-03   -0.83205E-03   840   0.205E-01    0.686E-01
DAV:  20    -0.101389642119E+04    0.46734E-03   -0.75680E-04   672   0.642E-02    0.679E-01
DAV:  21    -0.101389575393E+04    0.66727E-03   -0.34756E-04   504   0.688E-02    0.633E-01
DAV:  22    -0.101389524562E+04    0.50831E-03   -0.67542E-04   656   0.666E-02    0.543E-01
DAV:  23    -0.101389529265E+04   -0.47026E-04   -0.64890E-05   448   0.185E-02
   1 F= -.10138953E+04 E0= -.10138953E+04  d E =-.155014E-12

  free  energy   TOTEN  =     -1013.89529265 eV
  energy  without entropy=    -1013.89529265  energy(sigma->0) =    -1013.89529265

 k-point     1 :       0.2300   -0.2300    0.2920
  band No.  band energies     occupation
    395      -3.2036      2.00000
    396      -3.1926      2.00000
    397      -3.1264      2.00000
    398      -3.0743      2.00000
    399      -3.0611      2.00000
    400      -3.0305      2.00000
    401      -2.1914      0.00000
    402      -1.8802      0.00000
    403      -1.6588      0.00000
    404       0.5948      0.00000
    405       0.6120      0.00000
    406       0.6524      0.00000
```

This single point took 5 min of wall time on 16 CPU cores. Its potentials at the atoms were these, and are compared with those of the old charge's relaxed cell. Its atoms are F 1 to 88, Mo 89 to 101 and Hf 102 to 104.

```
       1 -83.5063       2 -83.8177       3 -84.4290       4 -84.4113       5 -83.7033
       6 -83.7863       7 -82.9640       8 -84.4516       9 -84.3469      10 -83.2387
      11 -87.0933      12 -86.2963      13 -87.2771      14 -83.8451      15 -83.9231
      16 -83.7234      17 -83.6962      18 -83.9103      19 -84.0108      20 -83.9374
      21 -83.7152      22 -83.6907      23 -83.8953      24 -83.8375      25 -83.7776
      26 -86.4590      27 -84.8764      28 -84.3895      29 -84.3470      30 -84.4577
      31 -84.5127      32 -84.4393      33 -84.3725      34 -84.7335      35 -83.5549
      36 -83.6007      37 -83.7916      38 -83.7495      39 -83.5098      40 -83.5158
      41 -83.7311      42 -83.7244      43 -84.2111      44 -86.1763      45 -83.3656
      46 -83.7701      47 -84.1482      48 -83.7069      49 -83.5472      50 -83.9408
      51 -82.9640      52 -84.1614      53 -83.6799      54 -82.9241      55 -82.9189
      56 -84.1086      57 -82.6850      58 -83.7770      59 -84.1022      60 -83.7305
      61 -83.4453      62 -83.6680      63 -83.9562      64 -83.8186      65 -83.5418
      66 -83.5757      67 -83.9759      68 -84.0116      69 -83.6039      70 -84.4149
      71 -84.4076      72 -84.1103      73 -83.7112      74 -83.6996      75 -84.2283
      76 -84.1412      77 -83.7507      78 -83.7401      79 -83.4272      80 -83.4109
      81 -83.8741      82 -83.8308      83 -83.3809      84 -83.4037      85 -83.7610
      86 -83.8307      87 -87.1868      88 -83.7219      89 -81.3442      90 -81.4547
      91 -82.0061      92 -82.0402      93 -81.1541      94 -81.3539      95 -84.5654
      96 -81.1967      97 -81.5748      98 -81.2883      99 -81.7604     100 -80.9959
     101 -81.3923     102 -48.5447     103 -47.9898     104 -48.4844
```

Here p = −0.478, and C = 0.044 V with a scatter of 0.066 V, so the correction is 0.288 − 0.7631 × (0.522)² + 0.7631 × (1.522)² − (1.522)(0.044) − (+1)(0.110) = +1.671 eV. Charge +2 then relaxes by (−1013.8953 + (1.671)) − (−1014.8289 + (1.181)) = 1.42 eV.

At charge +1, with the atoms of charge +2, VASP ended with these iterations and levels, in eV.

```
       N       E                     dE             d eps       ncg     rms          rms(c)
...
DAV:   2    -0.101458295805E+04    0.14013E-01   -0.37620E-02  1256   0.227E-01    0.118E+01
DAV:   3    -0.101457279554E+04    0.10163E-01   -0.14540E-02  1024   0.114E-01    0.103E+01
DAV:   4    -0.101456594748E+04    0.68481E-02   -0.14760E-02  1024   0.999E-02    0.711E+00
DAV:   5    -0.101456571077E+04    0.23670E-03   -0.23984E-02  1016   0.848E-02    0.199E+00
DAV:   6    -0.101456874830E+04   -0.30375E-02   -0.90193E-03  1072   0.912E-02    0.249E+00
DAV:   7    -0.101456865094E+04    0.97361E-04   -0.15771E-03  1008   0.581E-02
   1 F= -.10145687E+04 E0= -.10145633E+04  d E =-.106516E-01  mag=     1.0000

  free  energy   TOTEN  =     -1014.56865094 eV
  energy  without entropy=    -1014.55799931  energy(sigma->0) =    -1014.56332512

 spin component 1
 k-point     1 :       0.2300   -0.2300    0.2920
  band No.  band energies     occupation
    396      -3.2551      1.00000
    397      -3.1865      1.00000
    398      -3.1048      1.00000
    399      -3.0419      1.00000
    400      -2.8275      1.00000
    401       0.5788      0.70144
    402       0.5953      0.26185
    403       0.6116      0.03655
    404       0.6370      0.00017
    405       0.6723      0.00000
    406       0.7381      0.00000
    407       0.8679      0.00000
 spin component 2
 k-point     1 :       0.2300   -0.2300    0.2920
  band No.  band energies     occupation
    395      -3.2818      1.00000
    396      -3.2528      1.00000
    397      -3.1844      1.00000
    398      -3.1044      1.00000
    399      -3.0376      1.00000
    400      -2.8268      1.00000
    401       0.7244      0.00000
    402       0.7981      0.00000
    403       0.8276      0.00000
    404       0.9197      0.00000
    405       0.9583      0.00000
    406       0.9967      0.00000
```

This single point took 39 min of wall time on 16 CPU cores. Its potentials at the atoms were these, and are compared with those of the old charge's relaxed cell. Its atoms are F 1 to 88, Mo 89 to 101 and Hf 102 to 104.

```
       1 -83.7721       2 -84.1739       3 -84.4400       4 -84.3278       5 -83.8991
       6 -83.9609       7 -82.7241       8 -84.4148       9 -84.3539      10 -82.9241
      11 -84.7320      12 -84.2525      13 -84.5069      14 -83.8913      15 -83.8901
      16 -83.7426      17 -83.7817      18 -83.8603      19 -83.7545      20 -83.9491
      21 -83.9823      22 -83.8672      23 -83.8704      24 -84.1346      25 -83.7831
      26 -84.3929      27 -84.8913      28 -84.4743      29 -84.1750      30 -84.3833
      31 -84.3940      32 -84.2412      33 -84.4530      34 -84.8984      35 -83.7537
      36 -83.7779      37 -84.0018      38 -84.1142      39 -83.8143      40 -83.8237
      41 -83.9205      42 -84.0203      43 -83.9891      44 -84.1025      45 -83.8155
      46 -84.1145      47 -84.2208      48 -84.0455      49 -83.7233      50 -84.1359
      51 -82.4027      52 -84.2321      53 -84.1082      54 -82.7533      55 -82.7922
      56 -83.8285      57 -82.6481      58 -84.0363      59 -83.9549      60 -83.8917
      61 -83.7718      62 -83.8453      63 -83.9418      64 -83.9845      65 -83.8034
      66 -83.8239      67 -84.1767      68 -84.2261      69 -83.8197      70 -84.2031
      71 -84.9275      72 -84.4403      73 -83.9708      74 -84.0298      75 -84.5473
      76 -84.2191      77 -84.1440      78 -84.1580      79 -83.7671      80 -83.7701
      81 -84.0155      82 -84.2145      83 -83.8195      84 -83.8513      85 -83.9478
      86 -84.1580      87 -84.5084      88 -83.3810      89 -81.4770      90 -81.5122
      91 -81.7210      92 -81.8703      93 -81.3778      94 -81.5992      95 -81.1516
      96 -81.3864      97 -81.6595      98 -81.6476      99 -81.5359     100 -81.3897
     101 -81.6680     102 -48.1268     103 -47.9327     104 -48.0766
```

Here p = −0.957, and C = −0.317 V with a scatter of 0.491 V, so the correction is 1.181 − 0.7631 × (1.043)² + 0.7631 × (0.043)² − (0.043)(−0.317) − (−1)(0.206) = +0.571 eV. Charge +1 then relaxes by (−1014.5633 + (0.571)) − (−1015.1621 + (0.288)) = 0.88 eV.

The level is the difference of the two formation energies, 3.01 − (−0.02) = 3.03 eV above the valence band. A sudden run had partly filled orbitals, so its energies are doubtful, and there is no band shape.

| The carrier comes from or goes to the | Zero-phonon line (eV) | Absorption (eV) | Emission (eV) | Width at 300 K (eV) |
|---|---|---|---|---|
| conduction band | 5.37 − 3.03 = 2.34 | 2.34 + 1.42 = 3.77 ± 0.34 | 2.34 − 0.88 = 1.46 ± 0.48 |  |
| valence band | 3.03 | 3.03 + 0.88 = 3.91 ± 0.48 | 3.03 − 1.42 = 1.60 ± 0.34 |  |

## The Mo-on-Hf antisite (+1/0)

Among the native defects, the two relaxed states gave these values.

| State | E_defect − E_perfect (eV) | Far atoms' constant (V) | E_corr (eV) | E_f against the pure elements, at E_F = 0 (eV) |
|---|---|---|---|---|
| Mo-on-Hf antisite at +1 | 26.062 | 0.110 | 0.288 | 3.01 |
| Mo-on-Hf antisite at 0 | 26.229 | 0.000 | 0.000 | 7.14 |

At charge +1, with the atoms of charge 0, VASP ended with these iterations and levels, in eV.

```
       N       E                     dE             d eps       ncg     rms          rms(c)
DAV:   1    -0.101433590408E+04   -0.10143E+04   -0.85545E-04   936   0.457E-02    0.753E-02
DAV:   2    -0.101433589453E+04    0.95433E-05   -0.83419E-05   880   0.172E-02    0.746E-02
DAV:   3    -0.101433589306E+04    0.14778E-05   -0.25828E-05   928   0.882E-03
   1 F= -.10143359E+04 E0= -.10143359E+04  d E =-.108103E-12  mag=     1.0000

  free  energy   TOTEN  =     -1014.33589306 eV
  energy  without entropy=    -1014.33589306  energy(sigma->0) =    -1014.33589306

 spin component 1
 k-point     1 :       0.2300   -0.2300    0.2920
  band No.  band energies     occupation
    396      -3.3666      1.00000
    397      -3.3529      1.00000
    398      -3.3336      1.00000
    399      -3.3132      1.00000
    400      -3.2683      1.00000
    401      -2.3834      1.00000
    402      -1.7765      0.00000
    403      -1.3112      0.00000
    404       1.0115      0.00000
    405       1.0154      0.00000
    406       1.0270      0.00000
    407       1.0343      0.00000
 spin component 2
 k-point     1 :       0.2300   -0.2300    0.2920
  band No.  band energies     occupation
    395      -3.3911      1.00000
    396      -3.3666      1.00000
    397      -3.3529      1.00000
    398      -3.3337      1.00000
    399      -3.3131      1.00000
    400      -3.2675      1.00000
    401      -1.2497      0.00000
    402      -0.8334      0.00000
    403      -0.2706      0.00000
    404       1.0157      0.00000
    405       1.0179      0.00000
    406       1.0275      0.00000
```

This single point took 10 min of wall time on 16 CPU cores. Its potentials at the atoms were these, and are compared with those of the old charge's relaxed cell. Its atoms are F 1 to 88, Mo 89 to 101 and Hf 102 to 104.

```
       1 -83.8083       2 -83.8750       3 -83.8543       4 -83.8699       5 -83.8364
       6 -84.0315       7 -82.9868       8 -83.8562       9 -83.7896      10 -83.1392
      11 -86.3995      12 -85.8537      13 -86.3949      14 -83.9677      15 -84.1422
      16 -83.9633      17 -83.9430      18 -83.9931      19 -84.2257      20 -84.0821
      21 -83.8136      22 -83.8521      23 -84.0890      24 -83.9897      25 -83.9466
      26 -85.6903      27 -83.8700      28 -83.8518      29 -83.8758      30 -83.9606
      31 -83.9249      32 -83.9452      33 -83.8500      34 -83.8346      35 -83.8546
      36 -83.8482      37 -83.9004      38 -83.7808      39 -83.8216      40 -83.7802
      41 -83.8396      42 -83.7812      43 -84.2537      44 -85.8222      45 -83.7465
      46 -83.7747      47 -83.8490      48 -83.7550      49 -83.7958      50 -83.9568
      51 -83.1336      52 -83.8393      53 -83.7064      54 -82.9921      55 -82.9095
      56 -84.2002      57 -82.9046      58 -83.8482      59 -84.2100      60 -83.8758
      61 -83.7823      62 -83.8877      63 -84.1235      64 -84.0293      65 -83.7776
      66 -83.7786      67 -84.0415      68 -83.9961      69 -83.8436      70 -84.2735
      71 -83.8688      72 -83.8477      73 -83.7661      74 -83.7750      75 -83.8830
      76 -83.8897      77 -83.7599      78 -83.7627      79 -83.7815      80 -83.7696
      81 -83.9952      82 -83.8347      83 -83.7478      84 -83.6945      85 -83.9277
      86 -83.8381      87 -85.7511      88 -84.2012      89 -81.4703      90 -81.6632
      91 -81.4486      92 -81.4696      93 -81.4270      94 -81.4209      95 -82.9522
      96 -81.4222      97 -81.6483      98 -81.3372      99 -81.4481     100 -81.3349
     101 -81.4662     102 -48.4231     103 -48.0339     104 -48.4207
```

Here p = 0.000, and C = 0.026 V with a scatter of 0.055 V, so the correction is 0.000 − 0.7631 × (0.000)² + 0.7631 × (1.000)² − (1.000)(0.026) − (+1)(0.000) = +0.737 eV. Charge +1 then relaxes by (−1014.3359 + (0.737)) − (−1015.1621 + (0.288)) = 1.27 eV.

At charge 0, with the atoms of charge +1, VASP ended with these iterations and levels, in eV.

```
       N       E                     dE             d eps       ncg     rms          rms(c)
DAV:   1    -0.101443397178E+04   -0.10144E+04   -0.16186E-01  1064   0.117E-01    0.110E+01
DAV:   2    -0.101442171892E+04    0.12253E-01   -0.19213E-02  1224   0.196E-01    0.817E+00
DAV:   3    -0.101442078278E+04    0.93614E-03   -0.17073E-02   960   0.947E-02
   1 F= -.10144208E+04 E0= -.10144147E+04  d E =-.120697E-01  mag=     2.0000

  free  energy   TOTEN  =     -1014.42078278 eV
  energy  without entropy=    -1014.40871311  energy(sigma->0) =    -1014.41474794

 spin component 1
 k-point     1 :       0.2300   -0.2300    0.2920
  band No.  band energies     occupation
    397      -3.1306      1.00000
    398      -3.0983      1.00000
    399      -3.0339      1.00000
    400      -2.8683      1.00000
    401       0.1777      1.00000
    402       0.8943      0.65980
    403       0.9098      0.24596
    404       0.9189      0.09211
    405       0.9405      0.00213
    406       0.9688      0.00000
    407       0.9923      0.00000
    408       1.0122      0.00000
 spin component 2
 k-point     1 :       0.2300   -0.2300    0.2920
  band No.  band energies     occupation
    395      -3.2454      1.00000
    396      -3.1865      1.00000
    397      -3.1261      1.00000
    398      -3.0892      1.00000
    399      -3.0294      1.00000
    400      -2.8666      1.00000
    401       1.0131      0.00000
    402       1.0308      0.00000
    403       1.0363      0.00000
    404       1.0479      0.00000
    405       1.0578      0.00000
    406       1.0631      0.00000
```

This single point took 57 min of wall time on 16 CPU cores. Its potentials at the atoms were these, and are compared with those of the old charge's relaxed cell. Its atoms are F 1 to 88, Mo 89 to 101 and Hf 102 to 104.

```
       1 -83.9108       2 -84.1225       3 -83.9862       4 -84.0193       5 -83.9856
       6 -83.9771       7 -82.6957       8 -83.9829       9 -84.0122      10 -82.6337
      11 -83.9588      12 -84.1926      13 -84.5317      14 -83.9884      15 -84.0098
      16 -83.9436      17 -84.0009      18 -84.0459      19 -83.9766      20 -84.0118
      21 -84.0638      22 -83.9841      23 -83.9624      24 -84.0721      25 -83.9552
      26 -84.1762      27 -84.4007      28 -84.0570      29 -83.8737      30 -83.9560
      31 -84.0862      32 -83.9691      33 -83.9792      34 -84.2851      35 -83.9470
      36 -83.9672      37 -84.0353      38 -84.0629      39 -83.9620      40 -83.9640
      41 -84.0024      42 -84.0247      43 -83.9245      44 -84.1529      45 -83.9582
      46 -84.1302      47 -83.9632      48 -84.0681      49 -83.8627      50 -84.1102
      51 -82.4532      52 -83.9837      53 -84.0747      54 -82.6388      55 -82.9502
      56 -83.9280      57 -82.7129      58 -84.0641      59 -84.0438      60 -84.0332
      61 -83.9966      62 -84.0208      63 -84.0471      64 -84.0118      65 -83.9484
      66 -83.9754      67 -84.1674      68 -84.1887      69 -83.9771      70 -84.1484
      71 -84.2643      72 -84.0677      73 -83.9925      74 -84.0269      75 -84.1452
      76 -83.9476      77 -84.1085      78 -84.0910      79 -83.9750      80 -83.9794
      81 -83.9970      82 -84.1431      83 -83.9808      84 -84.0108      85 -83.9560
      86 -84.1153      87 -84.5163      88 -83.5801      89 -81.5900      90 -81.5718
      91 -81.1935      92 -81.2381      93 -81.5410      94 -81.6043      95 -80.2340
      96 -81.5395      97 -81.6240      98 -81.5832      99 -81.3610     100 -81.5683
     101 -81.6133     102 -48.0043     103 -47.9624     104 -48.0248
```

Here p = −0.478, and C = −0.257 V with a scatter of 0.293 V, so the correction is 0.288 − 0.7631 × (0.522)² + 0.7631 × (−0.478)² − (−0.478)(−0.257) − (−1)(0.110) = +0.242 eV. Charge 0 then relaxes by (−1014.4148 + (0.242)) − (−1014.9952 + (0.000)) = 0.82 eV.

The level is the difference of the two formation energies, 7.14 − (3.01) = 4.13 eV above the valence band. A sudden run had partly filled orbitals, so its energies are doubtful, and there is no band shape.

| The carrier comes from or goes to the | Zero-phonon line (eV) | Absorption (eV) | Emission (eV) | Width at 300 K (eV) |
|---|---|---|---|---|
| conduction band | 5.37 − 4.13 = 1.24 | 1.24 + 1.27 = 2.52 ± 0.06 | 1.24 − 0.82 = 0.42 ± 0.35 |  |
| valence band | 4.13 | 4.13 + 0.82 = 4.95 ± 0.35 | 4.13 − 1.27 = 2.86 ± 0.06 |  |

## The F interstitial (+1/0)

Among the native defects, the two relaxed states gave these values.

| State | E_defect − E_perfect (eV) | Far atoms' constant (V) | E_corr (eV) | E_f against the pure elements, at E_F = 0 (eV) |
|---|---|---|---|---|
| F interstitial at +1 | 0.647 | 0.105 | 0.293 | −0.46 |
| F interstitial at 0 | −2.408 | 0.000 | 0.000 | 0.45 |

At charge +1, with the atoms of charge 0, VASP ended with these iterations and levels, in eV.

```
       N       E                     dE             d eps       ncg     rms          rms(c)
DAV:   1    -0.104027763884E+04   -0.10403E+04   -0.17475E-02  1200   0.110E-01    0.136E+00
DAV:   2    -0.104027656902E+04    0.10698E-02   -0.16612E-03   936   0.756E-02    0.117E+00
DAV:   3    -0.104027588536E+04    0.68366E-03   -0.11132E-03   928   0.379E-02
   1 F= -.10402759E+04 E0= -.10402704E+04  d E =-.109223E-01  mag=     2.0000

  free  energy   TOTEN  =     -1040.27588536 eV
  energy  without entropy=    -1040.26496301  energy(sigma->0) =    -1040.27042418

 spin component 1
 k-point     1 :       0.2300   -0.2300    0.2920
  band No.  band energies     occupation
    399      -3.5853      1.00000
    400      -3.5770      1.00000
    401      -3.5600      1.00000
    402      -3.5448      1.00000
    403      -3.5338      1.00000
    404      -3.5296      1.00000
    405       0.8800      0.00000
    406       0.8968      0.00000
    407       0.9227      0.00000
    408       0.9462      0.00000
    409       0.9841      0.00000
    410       1.0111      0.00000
 spin component 2
 k-point     1 :       0.2300   -0.2300    0.2920
  band No.  band energies     occupation
    397      -3.5413      1.00000
    398      -3.5289      1.00000
    399      -3.5100      0.99995
    400      -3.4905      0.99422
    401      -3.4801      0.96346
    402      -3.4638      0.73798
    403      -3.4475      0.30439
    404      -1.1477      0.00000
    405       0.8791      0.00000
    406       0.8989      0.00000
    407       0.9235      0.00000
    408       0.9483      0.00000
```

This single point took 79 min of wall time on 16 CPU cores. Its potentials at the atoms were these, and are compared with those of the old charge's relaxed cell. Its atoms are F 1 to 89, Mo 90 to 101 and Hf 102 to 105.

```
       1 -83.9439       2 -83.9750       3 -84.1871       4 -83.9716       5 -84.0121
       6 -84.0195       7 -83.4184       8 -84.1864       9 -83.9482      10 -83.3916
      11 -84.7104      12 -84.1416      13 -83.0544      14 -83.9944      15 -84.0784
      16 -84.0495      17 -84.0493      18 -84.0459      19 -84.1613      20 -84.0368
      21 -83.9883      22 -84.0043      23 -84.0451      24 -84.0053      25 -84.0084
      26 -83.8766      27 -84.1585      28 -84.1312      29 -83.9502      30 -83.9938
      31 -84.1900      32 -84.1796      33 -83.9572      34 -83.9663      35 -84.0219
      36 -83.9959      37 -84.0646      38 -84.0214      39 -83.9253      40 -83.9635
      41 -84.0643      42 -84.0254      43 -84.1438      44 -84.0726      45 -83.9628
      46 -83.9785      47 -84.2628      48 -84.0216      49 -83.9852      50 -84.0407
      51 -83.3866      52 -84.2230      53 -83.9930      54 -83.3590      55 -83.3040
      56 -84.0906      57 -83.3090      58 -83.9695      59 -84.0918      60 -83.9762
      61 -84.0399      62 -84.0817      63 -84.0510      64 -84.0608      65 -83.9807
      66 -84.0583      67 -84.0543      68 -84.0286      69 -84.0280      70 -84.0421
      71 -84.2486      72 -84.1762      73 -83.9704      74 -84.0519      75 -84.2344
      76 -84.2471      77 -83.9844      78 -83.9955      79 -84.0522      80 -83.9734
      81 -84.0190      82 -83.9843      83 -83.9599      84 -83.9878      85 -84.0087
      86 -84.0015      87 -83.9291      88 -84.0596      89 -84.5962      90 -81.5776
      91 -81.6125      92 -81.5377      93 -81.7328      94 -81.5463      95 -81.5842
      96 -81.5813      97 -81.6162      98 -81.5752      99 -81.7944     100 -81.5542
     101 -81.5623     102 -48.2205     103 -48.1829     104 -48.1591     105 -48.1200
```

Here p = 0.000, and C = 0.249 V with a scatter of 0.143 V, so the correction is 0.000 − 0.7631 × (0.000)² + 0.7631 × (1.000)² − (1.000)(0.249) − (+1)(0.000) = +0.514 eV. Charge +1 then relaxes by (−1040.2704 + (0.514)) − (−1040.5767 + (0.293)) = 0.53 eV. At these atoms the hole is spread widely enough to count as a band's, so the defect's own relaxation energy may be larger than this.

At charge 0, with the atoms of charge +1, VASP ended with these iterations and levels, in eV.

```
       N       E                     dE             d eps       ncg     rms          rms(c)
DAV:   1    -0.104163448400E+04   -0.10416E+04   -0.29521E-03   952   0.115E-01    0.166E-01
DAV:   2    -0.104163452023E+04   -0.36231E-04   -0.51114E-04   928   0.383E-02    0.171E-01
DAV:   3    -0.104163451685E+04    0.33753E-05   -0.15913E-04   912   0.192E-02
   1 F= -.10416345E+04 E0= -.10416345E+04  d E =-.715509E-14  mag=     1.0000

  free  energy   TOTEN  =     -1041.63451685 eV
  energy  without entropy=    -1041.63451685  energy(sigma->0) =    -1041.63451685

 spin component 1
 k-point     1 :       0.2300   -0.2300    0.2920
  band No.  band energies     occupation
    399      -2.7486      1.00000
    400      -2.4771      1.00000
    401      -2.3013      1.00000
    402      -1.9333      1.00000
    403      -1.7052      1.00000
    404      -0.9548      1.00000
    405       0.1695      0.00000
    406       0.1842      0.00000
    407       0.3026      0.00000
    408       0.3355      0.00000
    409       0.3907      0.00000
    410       0.5208      0.00000
 spin component 2
 k-point     1 :       0.2300   -0.2300    0.2920
  band No.  band energies     occupation
    398      -2.6498      1.00000
    399      -2.5507      1.00000
    400      -2.3170      1.00000
    401      -2.0007      1.00000
    402      -1.7575      1.00000
    403      -0.2188      1.00000
    404       0.1602      0.00000
    405       0.1808      0.00000
    406       0.2524      0.00000
    407       0.2981      0.00000
    408       0.3354      0.00000
    409       0.3884      0.00000
```

This single point took 14 min of wall time on 16 CPU cores. Its potentials at the atoms were these, and are compared with those of the old charge's relaxed cell. Its atoms are F 1 to 89, Mo 90 to 101 and Hf 102 to 105.

```
       1 -84.0280       2 -84.2797       3 -84.8804       4 -84.1126       5 -84.0076
       6 -83.8835       7 -81.3662       8 -84.8668       9 -84.1317      10 -82.6481
      11 -82.4820      12 -83.8839      13 -82.7641      14 -84.1568      15 -83.8958
      16 -84.1155      17 -84.0032      18 -83.8996      19 -83.8211      20 -84.0117
      21 -83.9567      22 -84.0396      23 -84.0129      24 -83.9631      25 -84.0307
      26 -83.6586      27 -84.9735      28 -85.3448      29 -84.0824      30 -84.0586
      31 -84.5156      32 -84.9248      33 -84.1288      34 -84.1660      35 -84.0064
      36 -83.8499      37 -84.1438      38 -84.2930      39 -84.0756      40 -84.0402
      41 -84.0422      42 -84.2081      43 -82.1170      44 -83.3721      45 -84.0267
      46 -84.2375      47 -84.6957      48 -84.1055      49 -84.1347      50 -83.9849
      51 -82.7963      52 -84.8488      53 -84.1069      54 -82.8140      55 -82.3443
      56 -83.2614      57 -82.1264      58 -84.0463      59 -84.0685      60 -83.9187
      61 -83.7778      62 -84.1106      63 -83.8958      64 -83.8377      65 -84.1003
      66 -84.1186      67 -84.0270      68 -84.1025      69 -84.1603      70 -83.4546
      71 -85.3199      72 -84.9166      73 -84.0197      74 -84.0248      75 -84.7524
      76 -84.4014      77 -84.1274      78 -84.1906      79 -83.7921      80 -83.8958
      81 -84.2432      82 -84.2578      83 -84.0213      84 -84.0395      85 -84.1525
      86 -84.1562      87 -83.8757      88 -83.6772      89 -82.5956      90 -81.5550
      91 -81.4721      92 -81.6901      93 -82.4768      94 -81.5845      95 -81.7645
      96 -81.7154      97 -81.6061      98 -81.6801      99 -82.3530     100 -81.4936
     101 -81.7698     102 -47.7318     103 -47.8066     104 -47.1734     105 -47.7665
```

Here p = −0.478, and C = −0.117 V with a scatter of 0.323 V, so the correction is 0.293 − 0.7631 × (0.522)² + 0.7631 × (−0.478)² − (−0.478)(−0.117) − (−1)(0.105) = +0.309 eV. Charge 0 then relaxes by (−1041.6345 + (0.309)) − (−1043.6319 + (0.000)) = 2.31 eV.

The level is the difference of the two formation energies, 0.45 − (−0.46) = 0.90 eV above the valence band. At charge +1 a hole is on a host F 4.3 Å away. No band shape: the two structures differ by up to 1.6 Å, by a rebuilding or a change of site, so absorption and emission needn't belong to one cycle. A carrier spread out at the other charge's atoms, so the marked energies may be only bounds, with no band shape.

| The carrier comes from or goes to the | Zero-phonon line (eV) | Absorption (eV) | Emission (eV) | Width at 300 K (eV) |
|---|---|---|---|---|
| conduction band | 5.37 − 0.90 = 4.47 | 4.47 + 0.53 = 4.99 ± 0.15 or more | 4.47 − 2.31 = 2.16 ± 0.44 |  |
| valence band | 0.90 | 0.90 + 2.31 = 3.21 ± 0.44 | 0.90 − 0.53 = 0.38 ± 0.15 or less |  |

## The F interstitial (0/−1)

Among the native defects, the two relaxed states gave these values.

| State | E_defect − E_perfect (eV) | Far atoms' constant (V) | E_corr (eV) | E_f against the pure elements, at E_F = 0 (eV) |
|---|---|---|---|---|
| F interstitial at 0 | −2.408 | 0.000 | 0.000 | 0.45 |
| F interstitial at −1 | −3.889 | −0.078 | 0.320 | 3.54 |

At charge 0, with the atoms of charge −1, VASP ended with these iterations and levels, in eV.

```
       N       E                     dE             d eps       ncg     rms          rms(c)
DAV:   1    -0.104247393938E+04   -0.10425E+04   -0.17411E-02  1400   0.121E-01    0.677E-01
DAV:   2    -0.104247375465E+04    0.18474E-03   -0.79664E-04   928   0.564E-02    0.626E-01
DAV:   3    -0.104247352351E+04    0.23114E-03   -0.33715E-04   928   0.271E-02
   1 F= -.10424735E+04 E0= -.10424724E+04  d E =-.230069E-02  mag=     1.0000

  free  energy   TOTEN  =     -1042.47352351 eV
  energy  without entropy=    -1042.47122281  energy(sigma->0) =    -1042.47237316

 spin component 1
 k-point     1 :       0.2300   -0.2300    0.2920
  band No.  band energies     occupation
    399      -3.4587      1.00000
    400      -3.4063      1.00000
    401      -3.3787      1.00000
    402      -3.3719      1.00000
    403      -3.3326      1.00000
    404      -3.2942      1.00000
    405       0.9111      0.00000
    406       0.9359      0.00000
    407       0.9497      0.00000
    408       0.9654      0.00000
    409       0.9783      0.00000
    410       0.9916      0.00000
 spin component 2
 k-point     1 :       0.2300   -0.2300    0.2920
  band No.  band energies     occupation
    398      -3.3951      1.00000
    399      -3.2944      1.00000
    400      -3.2538      1.00000
    401      -3.2292      1.00000
    402      -3.1492      1.00000
    403      -3.0981      0.96273
    404      -3.0477      0.03727
    405       0.9107      0.00000
    406       0.9364      0.00000
    407       0.9463      0.00000
    408       0.9668      0.00000
    409       0.9758      0.00000
```

This single point took 22 min of wall time on 16 CPU cores. Its potentials at the atoms were these, and are compared with those of the old charge's relaxed cell. Its atoms are F 1 to 89, Mo 90 to 101 and Hf 102 to 105.

```
       1 -84.0000       2 -83.9626       3 -84.1207       4 -84.0583       5 -84.0217
       6 -84.0288       7 -83.0904       8 -84.1717       9 -83.9519      10 -83.0938
      11 -83.4963      12 -83.4635      13 -82.8548      14 -84.1131      15 -84.2781
      16 -84.1112      17 -84.1317      18 -84.1777      19 -84.2848      20 -83.9978
      21 -83.9967      22 -84.0586      23 -84.1070      24 -84.0088      25 -84.1606
      26 -83.7630      27 -84.0589      28 -84.1079      29 -84.0297      30 -84.0734
      31 -84.2547      32 -84.1968      33 -83.9869      34 -83.9714      35 -84.1074
      36 -84.0929      37 -84.1741      38 -83.9932      39 -84.0014      40 -83.9699
      41 -84.1516      42 -84.0098      43 -83.7433      44 -84.0949      45 -83.9449
      46 -84.0421      47 -84.2182      48 -84.0994      49 -83.9529      50 -83.8977
      51 -82.9480      52 -84.1234      53 -84.0160      54 -82.9466      55 -82.8368
      56 -84.0672      57 -83.4317      58 -84.1024      59 -84.1433      60 -84.1079
      61 -84.0522      62 -84.0750      63 -84.1305      64 -84.1024      65 -83.9371
      66 -83.9650      67 -83.9914      68 -83.8902      69 -84.0459      70 -83.6199
      71 -84.1723      72 -84.0534      73 -84.0965      74 -84.1427      75 -84.2317
      76 -84.2421      77 -84.0244      78 -84.0421      79 -84.0623      80 -84.0123
      81 -84.0740      82 -83.9337      83 -83.9374      84 -83.9204      85 -84.0609
      86 -83.9565      87 -83.6305      88 -83.4788      89 -84.3869      90 -81.6570
      91 -81.6886      92 -81.5822      93 -81.7184      94 -81.6242      95 -81.6429
      96 -81.5842      97 -81.5800      98 -81.6473      99 -81.7411     100 -81.5509
     101 -81.5833     102 -48.1880     103 -48.0646     104 -48.1684     105 -47.7350
```

Here p = 0.478, and C = 0.177 V with a scatter of 0.258 V, so the correction is 0.320 − 0.7631 × (−0.522)² + 0.7631 × (0.478)² − (0.478)(0.177) − (+1)(−0.078) = +0.280 eV. Charge 0 then relaxes by (−1042.4724 + (0.280)) − (−1043.6319 + (0.000)) = 1.44 eV.

At charge −1, with the atoms of charge 0, VASP ended with these iterations and levels, in eV.

```
       N       E                     dE             d eps       ncg     rms          rms(c)
DAV:   1    -0.104326247845E+04   -0.10433E+04   -0.35951E-01   600   0.149E-01    0.163E+01
DAV:   2    -0.104323941368E+04    0.23065E-01   -0.47624E-01   776   0.381E-01    0.103E+00
DAV:   3    -0.104322425501E+04    0.15159E-01   -0.82406E-02   800   0.350E-01    0.182E+00
DAV:   4    -0.104322331665E+04    0.93837E-03   -0.82043E-03   488   0.926E-02
   1 F= -.10432233E+04 E0= -.10432233E+04  d E =-.814510E-04

  free  energy   TOTEN  =     -1043.22331665 eV
  energy  without entropy=    -1043.22323520  energy(sigma->0) =    -1043.22327592

 k-point     1 :       0.2300   -0.2300    0.2920
  band No.  band energies     occupation
    399      -3.0004      2.00000
    400      -2.1810      2.00000
    401      -2.0012      2.00000
    402      -1.8782      2.00000
    403      -0.9309      2.00000
    404       0.7141      1.99922
    405       0.8100      0.00062
    406       0.8153      0.00014
    407       0.8236      0.00001
    408       0.8280      0.00000
    409       0.8478      0.00000
    410       0.8502      0.00000
```

This single point took 51 min of wall time on 16 CPU cores. Its potentials at the atoms were these, and are compared with those of the old charge's relaxed cell. Its atoms are F 1 to 89, Mo 90 to 101 and Hf 102 to 105.

```
       1 -84.1925       2 -84.2774       3 -84.2717       4 -84.2282       5 -84.1381
       6 -83.8772       7 -82.7298       8 -84.2664       9 -84.2506      10 -82.7351
      11 -80.7898      12 -83.7274      13 -82.1810      14 -84.1581      15 -83.7967
      16 -83.7507      17 -84.1549      18 -83.9741      19 -83.7728      20 -84.0811
      21 -84.1106      22 -84.1181      23 -83.8359      24 -83.9197      25 -83.9986
      26 -83.0609      27 -84.2708      28 -84.2636      29 -84.2233      30 -84.2083
      31 -84.2613      32 -84.2555      33 -84.1833      34 -84.2556      35 -84.2425
      36 -84.2037      37 -84.1990      38 -84.2307      39 -84.2134      40 -84.1816
      41 -84.2188      42 -84.2381      43 -83.5050      44 -83.4807      45 -84.2331
      46 -84.2254      47 -84.2915      48 -84.2617      49 -83.9252      50 -84.1448
      51 -82.8452      52 -84.2829      53 -84.2680      54 -82.8531      55 -82.7154
      56 -83.8505      57 -82.5795      58 -84.2290      59 -83.9818      60 -84.0427
      61 -84.2139      62 -83.9320      63 -84.0953      64 -83.9314      65 -83.9187
      66 -84.0021      67 -84.1107      68 -84.1651      69 -83.9538      70 -83.8240
      71 -84.3397      72 -84.2820      73 -84.2351      74 -84.2651      75 -84.2879
      76 -84.2791      77 -84.2346      78 -84.2919      79 -84.2664      80 -84.2174
      81 -84.2506      82 -84.2614      83 -84.2443      84 -84.2278      85 -84.2355
      86 -84.2592      87 -83.1458      88 -83.8482      89 -80.8777      90 -81.6418
      91 -81.3810      92 -81.7966      93 -81.8029      94 -81.7709      95 -81.7514
      96 -81.3637      97 -81.6658      98 -81.8098      99 -81.7624     100 -81.7837
     101 -81.7783     102 -46.7782     103 -47.7038     104 -47.7410     105 -47.7707
```

Here p = 0.000, and C = −0.139 V with a scatter of 0.094 V, so the correction is 0.000 − 0.7631 × (0.000)² + 0.7631 × (−1.000)² − (−1.000)(−0.139) − (−1)(0.000) = +0.624 eV. Charge −1 then relaxes by (−1043.2233 + (0.624)) − (−1045.1130 + (0.320)) = 2.19 eV.

The level is the difference of the two formation energies, 3.54 − (0.45) = 3.09 eV above the valence band. No band shape: the two structures differ by up to 1.0 Å, by a rebuilding or a change of site, so absorption and emission needn't belong to one cycle.

| The carrier comes from or goes to the | Zero-phonon line (eV) | Absorption (eV) | Emission (eV) | Width at 300 K (eV) |
|---|---|---|---|---|
| conduction band | 5.37 − 3.09 = 2.28 | 2.28 + 1.44 = 3.72 ± 0.21 | 2.28 − 2.19 = 0.09 ± 0.10 |  |
| valence band | 3.09 | 3.09 + 2.19 = 5.28 ± 0.10 | 3.09 − 1.44 = 1.65 ± 0.21 |  |

## Limits

Only two points fix each parabola, so a large change of structure is described roughly. No transition's strength was calculated, nor the rate at which it would pass without light, so these are where bands would lie and not how bright they would be. An absorption above the gap would be hidden by the crystal's own. The error bars leave out the cell's size and the functional.
